# Self-consistent phonons for Sb: Tl4Bi3Sb13

Its self-consistent runs, the preliminary ones and those for corrections included. Energies and band edges depend on the cutoff and k-points, and different programs and functionals share no zero
| Program | Functional | Cutoff (eV) | Cell | Å³/atom | k-points | Energy (eV) | Pressure (GPa) | Largest force (eV/Å) |
| --- | --- | --- | --- | --- | --- | --- | --- | --- |
| Our DFT code | r2scan+rvv10 | 500 | Sb2 | 31.070 | 24 | −12994.32587 | −0.081 | 0.0078 |
| Our DFT code | r2scan+rvv10 | 500 | Sb2 | 30.746 | 44 | −12994.36162 | −0.001 | 0.0000 |
| Our DFT code | r2scan+rvv10 | 500 | Sb2 | 30.771 | 85 | −12994.34952 | 0.001 | 0.0000 |
| Our DFT code | r2scan+rvv10 | 500 | Sb2 | 30.661 | 344 | −12994.34357 | −0.001 | 0.0000 |
| Our DFT code | r2scan+rvv10 | 500 | Sb2 | 30.661 | 256 | −12994.34170 | 0.008 | 0.0301 |
| Our DFT code | r2scan+rvv10 | 500 | Sb32 | 31.228 | 16 | −207907.80600 | −0.153 | 1.2836 |
| Our DFT code | r2scan+rvv10 | 500 | Sb32 | 31.228 | 16 | −207908.11760 | −0.107 | 1.1720 |
| Our DFT code | r2scan+rvv10 | 500 | Sb32 | 31.228 | 16 | −207908.18483 | −0.384 | 1.1354 |
| Our DFT code | r2scan+rvv10 | 500 | Sb32 | 31.228 | 16 | −207907.93579 | 0.038 | 1.2072 |
| Our DFT code | r2scan+rvv10 | 500 | Sb32 | 31.228 | 16 | −207908.20682 | 0.126 | 1.2765 |
| Our DFT code | r2scan+rvv10 | 500 | Sb32 | 31.228 | 16 | −207908.13130 | −0.132 | 1.7290 |
| Our DFT code | r2scan+rvv10 | 500 | Sb32 | 31.228 | 16 | −207908.07559 | −0.395 | 0.9593 |
| Our DFT code | r2scan+rvv10 | 500 | Sb32 | 31.228 | 16 | −207907.91659 | −0.232 | 1.7866 |
